# Thermal conductivity of the lattice: LiCrGaCuCl6, polymorph S5

The nominal charges in LiCrGaCuCl6 are Li +1, Cr +3, Ga +1, Cu +1 and Cl -1.

Thermal conductivity of the lattice of polymorph S5, from three-phonon and isotope scattering in the learned potential (phono3py, relaxation times, with the terms between branches)
| T (K) | Mean over directions (W/(m K)) | Share from coherence between branches |
| --- | --- | --- |
| 100 | 1.45 | 6% |
| 200 | 0.795 | 23% |
| 300 | 0.627 | 36% |
| 600 | 0.484 | 59% |
| 900 | 0.445 | 70% |

At 300 K, in W/(m K)
| Mean | Error bar | Along a | Along b | Along c | Mean with 30 nm grains |
| --- | --- | --- | --- | --- | --- |
| 0.63 | ±0.18 | 0.809 | 0.808 | 0.358 | 0.521 |

Sources of the error bar of S5, added in quadrature
| Source | Arithmetic | Change (W/(m K)) |
| --- | --- | --- |
| Mesh, carried on to an endless one | (0.627 − 0.572)/(∛(324/147) − 1) | 0.182 |
| Range of the constants | 0.543 − 0.572 | −0.029 |

Diffusivity κ/C and effusivity √(κC) of S5, from the mean conductivity and the harmonic heat capacity
| T (K) | κ (W/(m K)) | C (MJ/(m³ K)) | Diffusivity (mm²/s) | Effusivity (W √s/(m² K)) |
| --- | --- | --- | --- | --- |
| 100 | 1.45 | 1.11 | 1.31 | 1270 |
| 300 | 0.627 | 1.69 | 0.370 | 1030 |
| 600 | 0.484 | 1.79 | 0.270 | 930 |

The modes of S5 at 300 K, with medians weighted by the heat carried as particles
| Median frequency (THz) | Speed (km/s) | Lifetime (ps) | Mean free path (nm) |
| --- | --- | --- | --- |
| 0.9 | 1.53 | 4.8 | 8.0 |

Anharmonicity of S5
| T (K) | Width ÷ frequency, capped at 100%, mean by heat capacity | Heat capacity in overdamped modes | Anharmonic share of the rms force |
| --- | --- | --- | --- |
| 100 | 1.5% | 0.0% | 22% |
| 300 | 4.9% | 0.0% | 41% |
| 600 | 9.9% | 0.0% | 54% |

Limits and warnings
The bar is the mean's alone, and covers the mesh and the range of the third-order constants, but those constants weren't tested against DFT for S5. It doesn't cover the harmonic supercell's size, four-phonon scattering, the shift of frequencies with temperature or defects, which may matter more.
The potential has no spins, so magnetic order, its heat capacity and its coupling to the lattice are left out.
In S5 41% of the rms force at 300 K isn't harmonic, so its values at that temperature and above are rough.
No separate long-range electric term is added to the phonons, so the splitting of longitudinal from transverse optical modes is missing at Γ and rough near it.
The values are for a perfect crystal, and assume that the phase survives at each temperature.

Wall time and hardware
The test of anharmonicity, the third-order constants and phono3py's three runs, in the learned potential, for S5 (20 atoms in the cell): 622 s on one H100 and 20 CPU cores, both shared with up to five other calculations.


